# Tests for magnetic moments: La2GaCu10Si5Sb6

La2GaCu10Si5Sb6 is treated as an alloy, with no charges.

Our DFT code, spin-polarised r²SCAN, polymorph F1-2, seeded moments: parallel (some lines and columns)
Crystal: 48 atoms, lattice volume = 871.308 Å³
Starting moments: Σ|m| = 48 μB on 48 of 48 sites
SCF iter   1: F=-238594.188634 eV  dr2=1.13e4  M=43.522 μB ∫|m|=43.982 μB
SCF iter   2: F=-249176.441009 eV  dr2=4.66e2  M=3.445 μB ∫|m|=4.655 μB
SCF iter  13: F=-249652.679386 eV  dr2=1.36e-3  M=-0.023 μB ∫|m|=0.071 μB
SCF iter  25: F=-249652.680320 eV  dr2=8.29e-10  M=0.000 μB ∫|m|=0.000 μB
SCF converged after 25 iterations
Magnetization: 0.0000 μB (335.0000 up, 335.0000 down)
Absolute magnetization: 0.0001 μB (∫|ρ↑−ρ↓|, with the PAW one-centre terms)
E sigma→0 (E₀):  -249652.645441 eV

Our DFT code, spin-polarised r²SCAN, polymorph F1-2, seeded moments: opposed 1 (some lines and columns)
Crystal: 48 atoms, lattice volume = 871.308 Å³
Starting moments: Σ|m| = 48 μB on 48 of 48 sites
SCF iter   1: F=-238222.361212 eV  dr2=1.17e4  M=14.270 μB ∫|m|=45.034 μB
SCF iter   2: F=-249163.693561 eV  dr2=4.80e2  M=-0.366 μB ∫|m|=4.966 μB
SCF iter  13: F=-249652.679781 eV  dr2=5.09e-4  M=0.002 μB ∫|m|=0.026 μB
SCF iter  24: F=-249652.680320 eV  dr2=2.51e-9  M=0.000 μB ∫|m|=0.000 μB
SCF converged after 24 iterations
Magnetization: 0.0000 μB (335.0000 up, 335.0000 down)
Absolute magnetization: 0.0001 μB (∫|ρ↑−ρ↓|, with the PAW one-centre terms)
E sigma→0 (E₀):  -249652.645441 eV

Our DFT code, spin-polarised r²SCAN, polymorph F1-2, seeded moments: opposed 2 (some lines and columns)
Crystal: 48 atoms, lattice volume = 871.308 Å³
Starting moments: Σ|m| = 48 μB on 48 of 48 sites
SCF iter   1: F=-238205.096035 eV  dr2=1.17e4  M=2.508 μB ∫|m|=44.528 μB
SCF iter   2: F=-249163.242962 eV  dr2=4.80e2  M=-0.205 μB ∫|m|=5.273 μB
SCF iter  13: F=-249652.679751 eV  dr2=6.66e-4  M=-0.001 μB ∫|m|=0.047 μB
SCF iter  25: F=-249652.680320 eV  dr2=1.43e-9  M=0.000 μB ∫|m|=0.000 μB
SCF converged after 25 iterations
Magnetization: 0.0000 μB (335.0000 up, 335.0000 down)
Absolute magnetization: 0.0002 μB (∫|ρ↑−ρ↓|, with the PAW one-centre terms)
E sigma→0 (E₀):  -249652.645441 eV

Fixed total moments in r²SCAN, polymorph F1-2
M (μB a cell)  E (eV)         above M = 0 (meV a cell)
1.2            -249652.60655  38.89
2.4            -249652.48436  161.08
4.8            -249651.99162  653.82
9.6            -249650.19229  2453.16
19.2           -249643.16005  9485.39

Our DFT code, spin-polarised r²SCAN, polymorph S19, seeded moments: parallel (some lines and columns)
Crystal: 24 atoms, lattice volume = 437.052 Å³
Starting moments: Σ|m| = 24 μB on 24 of 24 sites
SCF iter   1: F=-118787.169611 eV  dr2=6.15e3  M=21.981 μB ∫|m|=22.187 μB
SCF iter   2: F=-124572.855813 eV  dr2=2.50e2  M=1.661 μB ∫|m|=2.283 μB
SCF iter  11: F=-124826.191727 eV  dr2=7.04e-3  M=0.018 μB ∫|m|=0.055 μB
SCF iter  21: F=-124826.194752 eV  dr2=4.74e-8  M=-0.000 μB ∫|m|=0.000 μB
SCF converged after 21 iterations
Magnetization: -0.0000 μB (167.5000 up, 167.5000 down)
Absolute magnetization: 0.0001 μB (∫|ρ↑−ρ↓|, with the PAW one-centre terms)
E sigma→0 (E₀):  -124826.174590 eV

Our DFT code, spin-polarised r²SCAN, polymorph S19, seeded moments: opposed 1 (some lines and columns)
Crystal: 24 atoms, lattice volume = 437.052 Å³
Starting moments: Σ|m| = 24 μB on 24 of 24 sites
SCF iter   1: F=-118256.067157 eV  dr2=6.69e3  M=-5.962 μB ∫|m|=21.440 μB
SCF iter   2: F=-124554.056130 eV  dr2=2.70e2  M=0.339 μB ∫|m|=2.560 μB
SCF iter  13: F=-124826.194514 eV  dr2=4.77e-4  M=-0.005 μB ∫|m|=0.040 μB
SCF iter  24: F=-124826.194752 eV  dr2=5.15e-9  M=0.000 μB ∫|m|=0.000 μB
SCF converged after 24 iterations
Magnetization: 0.0000 μB (167.5000 up, 167.5000 down)
Absolute magnetization: 0.0001 μB (∫|ρ↑−ρ↓|, with the PAW one-centre terms)
E sigma→0 (E₀):  -124826.174590 eV

Our DFT code, spin-polarised r²SCAN, polymorph S19, seeded moments: opposed 2 (some lines and columns)
Crystal: 24 atoms, lattice volume = 437.052 Å³
Starting moments: Σ|m| = 24 μB on 24 of 24 sites
SCF iter   1: F=-118732.971430 eV  dr2=6.21e3  M=-3.435 μB ∫|m|=22.457 μB
SCF iter   2: F=-124572.250200 eV  dr2=2.50e2  M=0.245 μB ∫|m|=2.604 μB
SCF iter  13: F=-124826.194557 eV  dr2=4.39e-4  M=-0.004 μB ∫|m|=0.035 μB
SCF iter  25: F=-124826.194752 eV  dr2=4.96e-10  M=0.000 μB ∫|m|=0.000 μB
SCF converged after 25 iterations
Magnetization: 0.0000 μB (167.5000 up, 167.5000 down)
Absolute magnetization: 0.0000 μB (∫|ρ↑−ρ↓|, with the PAW one-centre terms)
E sigma→0 (E₀):  -124826.174591 eV

Fixed total moments in r²SCAN, polymorph S19
M (μB a cell)  E (eV)         above M = 0 (meV a cell)
0.6            -124826.16206  12.53
1.2            -124826.10542  69.17
2.4            -124825.837    337.59
4.8            -124824.9639   1210.69
9.6            -124821.47911  4695.48
